# Searches of neighbouring compositions: HgXe2F6

DFT here is VASP in r²SCAN+rVV10. “The potential” is a learned interatomic potential.

HgXe2F14, as DFT relaxed it:
P-1; a 5.032, b 5.246, c 9.516, α 74.1, β 88.0, γ 82.2
Hg 1d 0.500 0.000 0.000
Xe 2i 0.001 0.378 0.246
F 2i 0.719 0.226 0.158
F 2i 0.229 0.042 0.283
F 2i 0.809 0.193 0.407
F 2i 0.194 0.403 0.407
F 2i 0.228 0.322 0.718
F 2i 0.826 0.719 0.000
F 2i 0.718 0.382 0.842
Hg has 2 F at 2.05 Å; Xe has 6 F at 1.88–2.03 Å.

The relaxation of HgXe2F14 on the coarser k-mesh, printed by the script:
step   energy/eV  volume/Å³  force/(eV/Å)  pressure/GPa  cycles
   1  -149.81572    250.424        1.1498         2.621      12
   2  -149.83534    245.448        1.1001         2.992      12
   3  -149.90511    245.099        0.7287         0.663      13
   4  -149.98976    237.976        0.1969         0.023      13
   5  -149.99303    239.727        0.1103         0.034      11
   6  -149.99682    240.148        0.0244         -0.01      11
   7  -149.99722    239.398         0.017         -0.05      12

VASP's OSZICAR for HgXe2F14, on the final 5×5×3 k-mesh:
       N       E                     dE             d eps       ncg     rms          rms(c)
DAV:   1    -0.150098928948E+03   -0.15010E+03   -0.25968E+00  9352   0.172E+01    0.198E+00
DAV:   2    -0.150000123002E+03    0.98806E-01   -0.28043E-01 10168   0.577E+00    0.102E+00
DAV:   3    -0.149997808610E+03    0.23144E-02   -0.49979E-02 10010   0.182E+00    0.515E-01
DAV:   4    -0.149997858033E+03   -0.49423E-04   -0.93023E-03 10680   0.939E-01    0.256E-01
DAV:   5    -0.149997745161E+03    0.11287E-03   -0.18024E-03 10711   0.511E-01    0.131E-01
DAV:   6    -0.149997684592E+03    0.60569E-04   -0.48748E-04 10328   0.278E-01    0.396E-02
DAV:   7    -0.149997671151E+03    0.13441E-04   -0.12138E-04 10984   0.119E-01    0.159E-02
DAV:   8    -0.149997664281E+03    0.68697E-05   -0.85995E-06  5016   0.483E-02    0.700E-03
DAV:   9    -0.149997656145E+03    0.81364E-05   -0.93748E-06  5096   0.202E-02    0.542E-03
DAV:  10    -0.149997654904E+03    0.12409E-05   -0.31718E-06  5248   0.214E-02
   1 F= -.14999765E+03 E0= -.14999765E+03  d E =-.214673E-48

HgXe3F20, as DFT relaxed it:
P-1; a 5.199, b 10.121, c 13.563, α 91.7, β 91.6, γ 97.9
Hg 1g 0.000 0.500 0.500
Hg 1b 0.000 0.000 0.500
Xe 2i 0.517 0.758 0.666
Xe 1c 0.000 0.500 0.000
Xe 2i 0.490 0.743 0.331
Xe 1a 0.000 0.000 0.000
F 2i 0.371 0.835 0.224
F 2i 0.633 0.671 0.776
F 2i 0.300 0.391 0.610
F 2i 0.676 0.991 0.924
F 2i 0.699 0.610 0.608
F 2i 0.203 0.640 0.685
F 2i 0.148 0.564 0.878
F 2i 0.715 0.603 0.980
F 2i 0.197 0.650 0.073
F 2i 0.283 0.662 0.493
F 2i 0.727 0.834 0.504
F 2i 0.607 0.652 0.222
F 2i 0.176 0.624 0.301
F 2i 0.398 0.853 0.772
F 2i 0.803 0.863 0.313
F 2i 0.832 0.878 0.695
F 2i 0.307 0.890 0.603
F 2i 0.694 0.112 0.607
F 2i 0.171 0.115 0.902
F 2i 0.922 0.157 0.073
Hg has 2 F at 2.05 Å; Xe has 6 F at 1.88–2.03 Å.

The relaxation of HgXe3F20 on the coarser k-mesh, printed by the script:
step   energy/eV  volume/Å³  force/(eV/Å)  pressure/GPa  cycles
   1  -389.93212    727.563        1.1735         2.873      11
   2  -389.95967    713.106        1.1436         3.211      10
   3  -390.20726    712.144        0.4273         1.604      11
   4  -390.27968    709.755        0.4885        -0.804      11
   5  -390.29971    704.722        0.5387        -0.538      11
   6  -390.27399    702.072        0.5355         0.626      10
   7  -390.31452    707.089        0.4418         0.402      11
   8  -390.33937    708.361        0.3373         0.018      10
   9  -390.32873    702.664         0.353         -0.24      10
  10  -390.37278    705.242        0.1477         0.057      11
  11  -390.37804    706.713        0.0763         0.013      11
  12   -390.3867    707.169        0.0482         -0.03      11
  13  -390.38779    706.242        0.0197        -0.045      12

VASP's OSZICAR for HgXe3F20, on the final 5×3×2 k-mesh:
       N       E                     dE             d eps       ncg     rms          rms(c)
DAV:   1    -0.390651125772E+03   -0.39065E+03   -0.65681E+00 10264   0.178E+01    0.304E+00
DAV:   2    -0.390390749446E+03    0.26038E+00   -0.72762E-01 11424   0.539E+00    0.159E+00
DAV:   3    -0.390387994335E+03    0.27551E-02   -0.12300E-01 11848   0.174E+00    0.840E-01
DAV:   4    -0.390388332056E+03   -0.33772E-03   -0.22134E-02 11840   0.942E-01    0.363E-01
DAV:   5    -0.390388029868E+03    0.30219E-03   -0.32713E-03 11952   0.445E-01    0.187E-01
DAV:   6    -0.390387969194E+03    0.60673E-04   -0.93773E-04 11544   0.212E-01    0.666E-02
DAV:   7    -0.390387900828E+03    0.68366E-04   -0.29245E-04 12528   0.134E-01    0.209E-02
DAV:   8    -0.390387882901E+03    0.17927E-04   -0.81194E-05  8648   0.631E-02    0.133E-02
DAV:   9    -0.390387853253E+03    0.29649E-04   -0.92755E-06  5544   0.505E-02    0.517E-03
DAV:  10    -0.390387839869E+03    0.13384E-04   -0.31754E-05  7048   0.377E-02
   1 F= -.39038784E+03 E0= -.39038784E+03  d E =-.145417E-68

Hg3XeF12, as DFT relaxed it:
P21; a 5.170, b 5.628, c 15.868, α 90.0, β 93.2, γ 90.0
Hg 2a 0.763 0.853 0.691
Hg 2a 0.273 0.796 0.512
Hg 2a 0.306 0.361 0.671
Xe 2a 0.791 0.296 0.863
F 2a 0.563 0.132 0.932
F 2a 0.908 0.987 0.164
F 2a 0.964 0.993 0.850
F 2a 0.000 0.275 0.963
F 2a 0.406 0.060 0.233
F 2a 0.501 0.599 0.225
F 2a 0.869 0.894 0.472
F 2a 0.077 0.732 0.294
F 2a 0.518 0.077 0.590
F 2a 0.163 0.760 0.656
F 2a 0.391 0.075 0.411
F 2a 0.328 0.064 0.078
Hg has 6 or 7 F at 2.21–2.41 Å; Xe has 5 F at 1.87–1.95 Å.

The relaxation of Hg3XeF12 on the coarser k-mesh, printed by the script:
step   energy/eV  volume/Å³  force/(eV/Å)  pressure/GPa  cycles
   1  -445.55327    464.992        1.1958         2.483      10
   2  -445.55329    455.751        1.1499         3.137      14
   3  -445.67767    456.944        0.4292         1.451      15
   4  -445.69392    463.941        0.1792         -0.67      11
   5   -445.7373    462.696        0.2803        -0.286      13
   6  -445.74618    458.251        0.1263         0.297      13
   7  -445.75052    459.745        0.0674         0.092      12
   8  -445.75126    460.926        0.0308        -0.083      12

VASP's OSZICAR for Hg3XeF12, on the final 5×4×2 k-mesh:
       N       E                     dE             d eps       ncg     rms          rms(c)
DAV:   1    -0.445863407313E+03   -0.44586E+03   -0.58999E+00  9112   0.194E+01    0.310E+00
DAV:   2    -0.445762786510E+03    0.10062E+00   -0.46811E-01 10560   0.629E+00    0.203E+00
DAV:   3    -0.445750371474E+03    0.12415E-01   -0.94721E-02 10032   0.307E+00    0.920E-01
DAV:   4    -0.445752448352E+03   -0.20769E-02   -0.31245E-02 11240   0.124E+00    0.596E-01
DAV:   5    -0.445752161701E+03    0.28665E-03   -0.33487E-03  9408   0.474E-01    0.383E-01
DAV:   6    -0.445751922838E+03    0.23886E-03   -0.13934E-03  9928   0.246E-01    0.736E-02
DAV:   7    -0.445751907728E+03    0.15110E-04   -0.19236E-04  9552   0.123E-01    0.335E-02
DAV:   8    -0.445751920688E+03   -0.12960E-04   -0.44883E-05  6752   0.529E-02    0.183E-02
DAV:   9    -0.445751916208E+03    0.44800E-05   -0.28466E-06  4784   0.404E-02
   1 F= -.44575192E+03 E0= -.44575192E+03  d E =-.117612E-70

Hg2XeF10, as DFT relaxed it:
P1; a 5.048, b 5.667, c 13.342, α 92.9, β 90.1, γ 90.0
Hg 0.401 0.362 0.594
Hg 0.400 0.766 0.404
Hg 0.849 0.858 0.622
Hg 0.847 0.270 0.376
Xe 0.845 0.321 0.826
Xe 0.842 0.807 0.172
F 0.563 0.113 0.719
F 0.160 0.629 0.201
F 0.164 0.498 0.797
F 0.623 0.064 0.499
F 0.672 0.573 0.712
F 0.260 0.754 0.577
F 0.561 0.014 0.279
F 0.668 0.555 0.286
F 0.007 0.236 0.640
F 0.259 0.374 0.422
F 0.018 0.014 0.811
F 0.035 0.306 0.946
F 0.014 0.114 0.187
F 0.586 0.953 0.091
F 0.728 0.564 0.499
F 0.006 0.892 0.357
F 0.590 0.174 0.907
F 0.719 0.598 0.897
F 0.717 0.530 0.101
F 0.031 0.823 0.052
Hg has 6 or 7 F at 2.21–2.42 Å; Xe has 5 F at 1.87–1.95 Å.

The relaxation of Hg2XeF10 on the coarser k-mesh, printed by the script:
step   energy/eV  volume/Å³  force/(eV/Å)  pressure/GPa  cycles
   1  -327.18835    386.483        1.1467         2.541      10
   2  -327.19893    378.804        1.1557         2.928      14
   3  -327.29983    378.713        0.4413         1.351      16
   4  -327.29068    381.709        0.2356        -1.071      12
   5  -327.35038    382.996        0.1962        -0.282      11
   6  -327.35109    379.242        0.1711        -0.191      13
   7  -327.35986    379.467        0.0722         0.029      12
   8  -327.35646    381.083        0.0872         0.015      12
   9  -327.36027    381.737         0.058        -0.085      13
  10  -327.36131    381.219        0.0205        -0.043      13

VASP's OSZICAR for Hg2XeF10, on the final 5×4×2 k-mesh:
       N       E                     dE             d eps       ncg     rms          rms(c)
DAV:   1    -0.327471395301E+03   -0.32747E+03   -0.45841E+00  8678   0.192E+01    0.271E+00
DAV:   2    -0.327370114659E+03    0.10128E+00   -0.41116E-01  9992   0.652E+00    0.168E+00
DAV:   3    -0.327360043929E+03    0.10071E-01   -0.79368E-02  9939   0.284E+00    0.850E-01
DAV:   4    -0.327360839156E+03   -0.79523E-03   -0.23527E-02 11248   0.130E+00    0.512E-01
DAV:   5    -0.327360553037E+03    0.28612E-03   -0.37403E-03  9499   0.560E-01    0.293E-01
DAV:   6    -0.327360387692E+03    0.16534E-03   -0.17891E-03  9592   0.374E-01    0.798E-02
DAV:   7    -0.327360333871E+03    0.53821E-04   -0.14409E-04  9600   0.184E-01    0.405E-02
DAV:   8    -0.327360319939E+03    0.13932E-04   -0.92033E-05  8736   0.676E-02    0.280E-02
DAV:   9    -0.327360273360E+03    0.46579E-04   -0.18911E-05  5688   0.427E-02    0.751E-03
DAV:  10    -0.327360271738E+03    0.16228E-05   -0.12246E-05  4704   0.313E-02
   1 F= -.32736027E+03 E0= -.32736027E+03  d E =-.427726E-28

XeF6, as DFT relaxed it:
P21; a 8.604, b 4.987, c 9.478, α 90.0, β 90.1, γ 90.0
Xe 2a 0.749 0.084 0.124
Xe 2a 0.250 0.916 0.376
F 2a 0.750 0.771 0.246
F 2a 0.250 0.229 0.254
F 2a 0.750 0.397 0.002
F 2a 0.250 0.603 0.498
F 2a 0.590 0.250 0.240
F 2a 0.410 0.750 0.260
F 2a 0.090 0.751 0.261
F 2a 0.909 0.249 0.240
F 2a 0.591 0.920 0.006
F 2a 0.409 0.079 0.493
F 2a 0.092 0.079 0.493
F 2a 0.908 0.922 0.008
Xe has 6 F at 1.94–1.95 Å.

The relaxation of XeF6 on the coarser k-mesh, printed by the script:
step   energy/eV  volume/Å³  force/(eV/Å)  pressure/GPa  cycles
   1  -180.64924    514.889        0.2443        -2.004       8
   2  -180.71335    504.658        0.2504        -2.045      10
   3  -180.82608    487.392        0.2438        -2.035      11
   4  -180.93561    470.423        0.2238        -1.924      11
   5  -181.04501    452.542        0.1921        -1.699      10
   6  -181.14588    432.999        0.1559        -1.257      10
   7   -181.2024    418.826        0.1272        -0.736      10
   8  -181.23119     406.28        0.0838          -0.1      10
   9  -181.23321    402.772        0.0519         0.286       9
  10  -181.23802    404.702        0.0579         0.172      10
  11  -181.24022    406.697        0.0334        -0.025      11

VASP's OSZICAR for XeF6, on the final 5×3×3 k-mesh:
       N       E                     dE             d eps       ncg     rms          rms(c)
DAV:   1    -0.181410211735E+03   -0.18141E+03   -0.28600E+00  5134   0.154E+01    0.213E+00
DAV:   2    -0.181238758157E+03    0.17145E+00   -0.43041E-01  5880   0.451E+00    0.846E-01
DAV:   3    -0.181243914826E+03   -0.51567E-02   -0.49265E-02  5994   0.102E+00    0.509E-01
DAV:   4    -0.181244332150E+03   -0.41732E-03   -0.79617E-03  6320   0.701E-01    0.107E-01
DAV:   5    -0.181244307556E+03    0.24595E-04   -0.89406E-04  6186   0.204E-01    0.444E-02
DAV:   6    -0.181244320674E+03   -0.13119E-04   -0.66567E-05  4520   0.525E-02    0.185E-02
DAV:   7    -0.181244333473E+03   -0.12799E-04   -0.11762E-05  3000   0.264E-02    0.490E-03
DAV:   8    -0.181244334543E+03   -0.10700E-05   -0.53399E-06  3000   0.224E-02
   1 F= -.18124433E+03 E0= -.18124433E+03  d E =-.100031E-25

HgF2, as DFT relaxed it:
Fm-3m; a 5.525, b 5.525, c 5.525, α 90.0, β 90.0, γ 90.0
Hg 4a 0.000 0.000 0.000
F 8c 0.250 0.250 0.750
Hg has 8 F at 2.39 Å.

The relaxation of HgF2 on the coarser k-mesh, printed by the script:
step  energy/eV  volume/Å³  force/(eV/Å)  pressure/GPa  cycles
   1  -59.24038     42.618             0        -1.201       9
   2  -59.24231     42.168             0        -0.058      12

VASP's OSZICAR for HgF2, on the final 7×7×7 k-mesh:
       N       E                     dE             d eps       ncg     rms          rms(c)
DAV:   1    -0.592592261069E+02   -0.59259E+02   -0.41080E-01  1520   0.872E+00    0.152E+00
DAV:   2    -0.592429870395E+02    0.16239E-01   -0.39716E-02  2192   0.360E+00    0.590E-01
DAV:   3    -0.592426134175E+02    0.37362E-03   -0.26537E-03  1984   0.877E-01    0.327E-01
DAV:   4    -0.592425889832E+02    0.24434E-04   -0.51162E-04  2176   0.434E-01    0.112E-01
DAV:   5    -0.592425827319E+02    0.62514E-05   -0.94808E-05  1968   0.238E-01    0.261E-02
DAV:   6    -0.592425824611E+02    0.27076E-06   -0.14763E-05  2192   0.978E-02    0.109E-02
DAV:   7    -0.592425839063E+02   -0.14452E-05   -0.11820E-06  1488   0.177E-02    0.383E-03
DAV:   8    -0.592425850669E+02   -0.11606E-05   -0.41975E-07  1408   0.751E-03    0.628E-04
DAV:   9    -0.592425850975E+02   -0.30630E-07   -0.92723E-08  1200   0.467E-03
   1 F= -.59242585E+02 E0= -.59242585E+02  d E =-.343019-127

The lowest states of the two searches for HgXe2F14, in the potential:
group  atoms  Å³/atom  meV/atom
C2/m      34    14.73       0.0
P-1       17    14.71       0.0
P-1       51    14.80       0.0
P-1       17    14.78       0.0
P-1       51    14.98      10.3
P1        34    15.63      11.2
P21/c     34    15.46      11.8
P-1       17    14.86      11.9
P1        34    15.69      13.2
P-1       51    15.31      14.6
P1        34    15.73      15.5
P-1       34    14.72      16.0

The lowest of them:
P-1; a 5.071, b 5.240, c 9.847, α 74.6, β 88.2, γ 82.9
Hg 1d 0.500 0.000 0.000
Xe 2i 0.001 0.375 0.251
F 2i 0.727 0.232 0.161
F 2i 0.227 0.049 0.283
F 2i 0.814 0.188 0.403
F 2i 0.188 0.410 0.403
F 2i 0.226 0.331 0.717
F 2i 0.817 0.736 0.000
F 2i 0.726 0.393 0.839
Hg has 2 F at 1.99 Å; Xe has 6 F at 1.86–1.99 Å.

The lowest states of the two searches for Hg2XeF10, in the potential:
group  atoms  Å³/atom  meV/atom
P2        26    14.87       0.0
P1        26    14.86       0.1
P1        26    14.86       0.1
P1        26    14.92       0.2
P1        26    14.91       0.2
P1        26    14.90       0.2
P-1       26    14.78       1.3
C2        52    14.92       1.3
P1        26    15.01       1.6
P21       52    14.70       2.0
I-4       52    14.95       2.3
P1        26    15.16       2.9

The lowest of them:
P1; a 5.071, b 5.657, c 13.485, α 92.3, β 90.1, γ 90.0
Hg 0.406 0.362 0.593
Hg 0.405 0.765 0.404
Hg 0.853 0.855 0.616
Hg 0.852 0.273 0.382
Xe 0.836 0.316 0.826
Xe 0.835 0.812 0.171
F 0.578 0.119 0.719
F 0.152 0.645 0.203
F 0.153 0.483 0.795
F 0.617 0.064 0.499
F 0.681 0.573 0.705
F 0.261 0.745 0.576
F 0.576 0.009 0.279
F 0.680 0.555 0.293
F 0.023 0.218 0.631
F 0.260 0.383 0.422
F 0.015 0.022 0.811
F 0.019 0.307 0.945
F 0.013 0.106 0.187
F 0.586 0.964 0.094
F 0.725 0.564 0.499
F 0.022 0.910 0.367
F 0.588 0.164 0.904
F 0.706 0.592 0.892
F 0.705 0.536 0.106
F 0.017 0.822 0.053
Hg has 6 or 7 F at 2.17–2.44 Å; Xe has 5 F at 1.85–1.92 Å.

The lowest of them:
P-1; a 6.694, b 10.217, c 10.382, α 82.7, β 74.3, γ 85.6
Hg 2i 0.061 0.978 0.685
Hg 2i 0.580 0.054 0.649
Hg 2i 0.738 0.069 0.021
Xe 2i 0.273 0.313 0.917
Xe 2i 0.739 0.688 0.587
F 2i 0.327 0.100 0.534
F 2i 0.781 0.846 0.697
F 2i 0.355 0.892 0.732
F 2i 0.479 0.632 0.056
F 2i 0.741 0.510 0.572
F 2i 0.576 0.872 0.977
F 2i 0.595 0.641 0.266
F 2i 0.587 0.629 0.762
F 2i 0.012 0.326 0.878
F 2i 0.286 0.132 0.811
F 2i 0.096 0.317 0.593
F 2i 0.019 0.370 0.362
F 2i 0.017 0.104 0.070
F 2i 0.785 0.098 0.788
F 2i 0.776 0.506 0.099
F 2i 0.129 0.885 0.486
F 2i 0.486 0.678 0.538
F 2i 0.135 0.339 0.095
Hg has 7 F at 2.13–2.66 Å; Xe has 5 or 6 F at 1.84–2.16 Å.

The lowest states of the two searches for Hg3XeF12, in the potential:
group  atoms  Å³/atom  meV/atom
P21       32    14.53       0.0
P21       32    14.54       0.0
P1        32    14.44       1.0
P1        32    14.44       1.0
P1        32    14.76       1.2
P1        32    14.83       1.3
P21       32    14.66       2.5
P1        32    15.00       2.8
P1        32    15.00       2.8
P1        32    14.61       4.0
P1        32    14.61       4.0
P1        32    14.93       7.2

The lowest of them:
P21; a 5.209, b 5.615, c 15.932, α 90.0, β 93.7, γ 90.0
Hg 2a 0.767 0.852 0.684
Hg 2a 0.272 0.794 0.510
Hg 2a 0.311 0.363 0.668
Xe 2a 0.788 0.296 0.863
F 2a 0.568 0.130 0.930
F 2a 0.914 0.975 0.165
F 2a 0.966 0.005 0.850
F 2a 0.989 0.284 0.963
F 2a 0.396 0.065 0.240
F 2a 0.483 0.607 0.227
F 2a 0.875 0.900 0.476
F 2a 0.060 0.717 0.302
F 2a 0.511 0.077 0.590
F 2a 0.159 0.750 0.653
F 2a 0.400 0.074 0.414
F 2a 0.336 0.066 0.082
Hg has 6 or 7 F at 2.18–2.45 Å; Xe has 6 F at 1.85–2.21 Å.

The lowest states of the two searches for Hg2Xe3F22, in the potential:
group  atoms  Å³/atom  meV/atom
P1        54    16.46       0.0
P1        54    16.42       0.7
P1        54    16.78       1.3
P1        54    16.52       2.3
P1        54    16.52       2.4
P1        54    16.38       2.5
P1        54    16.53       2.5
P1        54    16.50       5.9
P1        54    15.84       7.1
P1        54    16.35       8.0
P1        54    16.34       8.1
P1        54    16.26       8.6

The lowest of them:
P1; a 7.182, b 8.351, c 15.227, α 87.0, β 84.3, γ 78.1
Hg 0.793 0.871 0.236
Hg 0.396 0.166 0.690
Hg 0.286 0.902 0.260
Hg 0.880 0.172 0.776
Xe 0.887 0.348 0.089
Xe 0.396 0.661 0.678
Xe 0.320 0.375 0.362
Xe 0.879 0.656 0.835
Xe 0.268 0.901 0.010
Xe 0.879 0.996 0.495
F 0.481 0.252 0.893
F 0.750 0.472 0.503
F 0.251 0.577 0.414
F 0.871 0.661 0.964
F 0.497 0.789 0.759
F 0.651 0.282 0.070
F 0.308 0.531 0.777
F 0.971 0.317 0.963
F 0.253 0.298 0.481
F 0.708 0.501 0.842
F 0.332 0.196 0.278
F 0.895 0.655 0.708
F 0.296 0.531 0.599
F 0.121 0.416 0.109
F 0.482 0.789 0.578
F 0.798 0.370 0.212
F 0.335 0.504 0.259
F 0.043 0.816 0.821
F 0.255 0.002 0.899
F 0.602 0.988 0.166
F 0.527 0.865 0.972
F 0.308 0.106 0.045
F 0.807 0.800 0.468
F 0.789 0.941 0.609
F 0.618 0.126 0.502
F 0.097 0.857 0.531
F 0.735 0.039 0.320
F 0.591 0.301 0.682
F 0.989 0.754 0.304
F 0.063 0.318 0.764
F 0.854 0.707 0.151
F 0.210 0.024 0.689
F 0.508 0.795 0.323
F 0.694 0.028 0.793
F 0.378 0.385 0.943
F 0.857 0.500 0.571
F 0.271 0.709 0.951
F 0.080 0.993 0.180
F 0.375 0.749 0.109
F 0.990 0.963 0.007
F 0.078 0.038 0.397
F 0.954 0.159 0.555
F 0.574 0.407 0.376
F 0.059 0.410 0.350
Hg has 2 or 4 F at 1.89–2.01 Å; Xe has 4 or 6 F at 1.85–2.03 Å.

The lowest states of the two searches for HgXe3F20, in the potential:
group  atoms  Å³/atom  meV/atom
P-1       48    15.16       0.0
P-1       24    15.04       0.1
P-1       24    15.09       0.3
P-1       24    15.62       2.9
P1        48    15.31       7.4
P1        24    15.63       7.6
P1        24    15.62       7.6
P1        48    16.26       9.8
P1        48    16.05       9.9
P1        48    15.76      10.3
P1        48    15.80      10.7
P1        48    15.85      10.8

The lowest of them:
P-1; a 5.202, b 10.177, c 13.867, α 91.5, β 91.3, γ 97.3
Hg 1g 0.000 0.500 0.500
Hg 1b 0.000 0.000 0.500
Xe 2i 0.516 0.758 0.672
Xe 1c 0.000 0.500 0.000
Xe 2i 0.493 0.744 0.326
Xe 1a 0.000 0.000 0.000
F 2i 0.370 0.834 0.224
F 2i 0.637 0.672 0.777
F 2i 0.309 0.388 0.613
F 2i 0.683 0.992 0.925
F 2i 0.696 0.616 0.612
F 2i 0.209 0.642 0.690
F 2i 0.151 0.564 0.883
F 2i 0.719 0.603 0.981
F 2i 0.190 0.646 0.072
F 2i 0.270 0.657 0.496
F 2i 0.740 0.839 0.502
F 2i 0.610 0.654 0.221
F 2i 0.185 0.626 0.301
F 2i 0.396 0.852 0.774
F 2i 0.799 0.862 0.309
F 2i 0.824 0.877 0.697
F 2i 0.316 0.887 0.608
F 2i 0.691 0.119 0.610
F 2i 0.174 0.112 0.906
F 2i 0.919 0.154 0.070
Hg has 2 F at 1.99 Å; Xe has 6 F at 1.86–1.99 Å.
